# A pull to the peak of the stress for S1: AgB3PbF12

Its self-consistent runs, the preliminary ones and those for corrections included. Energies and band edges depend on the cutoff and k-points, and different programs and functionals share no zero. A gap that is reported also takes in k-points off these meshes
| Program | Functional | Cutoff (eV) | Cell | Å³/atom | k-points | Energy (eV) | Band edges on its mesh (eV) | Pressure (GPa) | Largest force (eV/Å) |
| --- | --- | --- | --- | --- | --- | --- | --- | --- | --- |
| Our DFT code | r2scan+rvv10 | 500 | Ag2Pb2B6F24 | 12.587 | 10 | −59429.87269 | 2.7180 7.1152 | 0.001 | 0.0020 |
| Our DFT code | r2scan+rvv10 | 500 | Ag2Pb2B6F24 | 12.587 | 32 | −59429.87293 | 2.7178 7.1158 | 0.001 | 0.0019 |
| Our DFT code | r2scan+rvv10 | 500 | Ag2Pb2B6F24 | 12.642 | 14 | −59429.86827 | 2.6844 7.0921 | −0.211 | 0.0006 |
| Our DFT code | r2scan+rvv10 | 500 | Ag2Pb2B6F24 | 12.769 | 14 | −59429.86070 | 2.5670 6.9373 | −0.495 | 0.0014 |
| Our DFT code | r2scan+rvv10 | 500 | Ag2Pb2B6F24 | 12.769 | 14 | −59429.86025 | 2.5502 6.9526 | −0.491 | 0.0015 |
| Our DFT code | r2scan+rvv10 | 500 | Ag2Pb2B6F24 | 12.642 | 14 | −59429.86586 | 2.6815 7.0934 | −0.207 | 0.0009 |
| Our DFT code | r2scan+rvv10 | 500 | Ag2Pb2B6F24 | 12.594 | 14 | −59429.86878 | 2.7347 7.1455 | −0.099 | 0.0011 |
| Our DFT code | r2scan+rvv10 | 500 | Ag2Pb2B6F24 | 12.595 | 14 | −59429.86883 | 2.7332 7.1435 | −0.103 | 0.0015 |
| Our DFT code | r2scan+rvv10 | 500 | Ag2Pb2B6F24 | 12.608 | 14 | −59429.80557 | 2.7990 7.2335 | −0.384 | 0.0018 |
| Our DFT code | r2scan+rvv10 | 500 | Ag2Pb2B6F24 | 12.640 | 14 | −59429.80572 | 2.7673 7.1997 | −0.452 | 0.0014 |
| Our DFT code | r2scan+rvv10 | 500 | Ag2Pb2B6F24 | 12.635 | 14 | −59429.80573 | 2.7718 7.2052 | −0.442 | 0.0015 |
| Our DFT code | r2scan+rvv10 | 500 | Ag2Pb2B6F24 | 12.664 | 14 | −59429.60164 | 2.8359 7.3115 | −0.755 | 0.0020 |
| Our DFT code | r2scan+rvv10 | 500 | Ag2Pb2B6F24 | 12.742 | 14 | −59429.60292 | 2.7593 7.2284 | −0.912 | 0.0017 |
| Our DFT code | r2scan+rvv10 | 500 | Ag2Pb2B6F24 | 12.728 | 14 | −59429.60295 | 2.7722 7.2425 | −0.886 | 0.0018 |
| Our DFT code | r2scan+rvv10 | 500 | Ag2Pb2B6F24 | 12.798 | 14 | −59429.29734 | 2.7478 7.3017 | −0.907 | 0.0010 |
| Our DFT code | r2scan+rvv10 | 500 | Ag2Pb2B6F24 | 12.835 | 14 | −59429.29854 | 2.7215 7.2594 | −0.972 | 0.0005 |
| Our DFT code | r2scan+rvv10 | 500 | Ag2Pb2B6F24 | 12.857 | 14 | −59429.29898 | 2.7085 7.2335 | −1.003 | 0.0020 |
| Our DFT code | r2scan+rvv10 | 500 | Ag2Pb2B6F24 | 12.962 | 14 | −59429.06184 | 2.5883 7.2136 | −0.654 | 0.0077 |
| Our DFT code | r2scan+rvv10 | 500 | Ag2Pb2B6F24 | 12.951 | 14 | −59429.06739 | 2.5701 7.2160 | −0.653 | 0.0064 |
| Our DFT code | r2scan+rvv10 | 500 | Ag2Pb2B6F24 | 12.893 | 14 | −59429.08316 | 2.6042 7.2600 | −0.577 | 0.0092 |
| Our DFT code | r2scan+rvv10 | 500 | Ag2Pb2B6F24 | 12.895 | 14 | −59429.08652 | 2.6108 7.2677 | −0.586 | 0.0093 |
| Our DFT code | r2scan+rvv10 | 500 | Ag2Pb2B6F24 | 12.867 | 14 | −59429.08971 | 2.6399 7.3044 | −0.536 | 0.0084 |
| Our DFT code | r2scan+rvv10 | 500 | Ag2Pb2B6F24 | 12.878 | 14 | −59429.08979 | 2.6355 7.2964 | −0.555 | 0.0046 |
| Our DFT code | r2scan+rvv10 | 500 | Ag2Pb2B6F24 | 12.795 | 14 | −59429.45599 | 2.7502 7.2329 | −1.083 | 0.0015 |
| Our DFT code | r2scan+rvv10 | 500 | Ag2Pb2B6F24 | 12.794 | 14 | −59429.45628 | 2.7490 7.2362 | −1.083 | 0.0004 |
| Our DFT code | r2scan+rvv10 | 500 | Ag2Pb2B6F24 | 12.912 | 14 | −59429.16645 | 2.6468 7.2315 | −0.819 | 0.0066 |
| Our DFT code | r2scan+rvv10 | 500 | Ag2Pb2B6F24 | 12.904 | 14 | −59429.16782 | 2.6432 7.2416 | −0.815 | 0.0115 |
| Our DFT code | r2scan+rvv10 | 500 | Ag2Pb2B6F24 | 12.832 | 14 | −59429.17404 | 2.6132 7.2633 | −0.755 | 0.0042 |
| Our DFT code | r2scan+rvv10 | 500 | Ag2Pb2B6F24 | 12.834 | 14 | −59429.17331 | 2.6219 7.2729 | −0.746 | 0.0062 |
| Our DFT code | r2scan+rvv10 | 500 | Ag2Pb2B6F24 | 12.769 | 14 | −59429.17478 | 2.6796 7.3360 | −0.637 | 0.0105 |
| Our DFT code | r2scan+rvv10 | 500 | Ag2Pb2B6F24 | 12.792 | 14 | −59429.17491 | 2.6554 7.3103 | −0.684 | 0.0134 |
| Our DFT code | r2scan+rvv10 | 500 | Ag2Pb2B6F24 | 12.762 | 14 | −59429.53293 | 2.7612 7.2392 | −0.994 | 0.0010 |
| Our DFT code | r2scan+rvv10 | 500 | Ag2Pb2B6F24 | 12.826 | 14 | −59429.37563 | 2.7317 7.2308 | −1.092 | 0.0077 |
